# Inelastic neutron scattering: YbVPSe2NO13, polymorph S15

The nominal charges in YbVPSe2NO13 are Yb +3, V +5, P +5, Se +4, N +5 and O -2.

Inelastic neutron scattering of polymorph S15: peaks of a powder's coherent one-phonon spectrum at 20 K, from the learned potential's phonons, averaged over Q from 2 to 10 1/Å
A peak is a bin, 1.29 meV wide, that stands over three combined standard errors above the dip between it and any higher one. The search starts after the first bin that lies wholly above 0.1 THz, and at most the ten highest are listed.
| Energy (meV) | THz | S (fm² per meV and atom) | Standard error of S over ten batches of directions |
| --- | --- | --- | --- |
| 5.8 | 1.41 | 0.1414 | ±0.0042 |
| 12.3 | 2.97 | 0.1365 | ±0.0022 |
| 16.2 | 3.91 | 0.1247 | ±0.0025 |
| 26.5 | 6.40 | 0.0752 | ±0.0014 |
| 30.4 | 7.34 | 0.0846 | ±0.0012 |
| 34.2 | 8.28 | 0.0525 | ±0.0009 |
| 38.1 | 9.22 | 0.0461 | ±0.0009 |
| 42.0 | 10.15 | 0.0551 | ±0.0009 |
| 52.3 | 12.65 | 0.0293 | ±0.0005 |
| 101.4 | 24.52 | 0.0480 | ±0.0010 |

Limits and warnings
The bars cover the sampling alone. Incoherent scattering, absorption, scattering by several phonons and the modes' widths are left out, as is which Q and E an instrument can reach.
With the force constants interpolated between the supercell's own wave vectors, S15 has imaginary modes down to 0.17i THz, which are left out of any sum that meets them. At q = (0, −1/11, 1/11) in the conventional cell's reciprocal axes, interpolation gives 0.17i THz, and a supercell that holds that wave vector gives 0.28 THz. So that mode is an artefact of the interpolation.
For Yb in S15 59% of the rms force isn't harmonic at 300 K, so that element's motion is rough from there.
No separate long-range electric term is added to the phonons, so the splitting of longitudinal from transverse optical modes is missing at Γ and rough near it.
The potential has no spins, and magnetic scattering is left out.

Wall time and hardware
The phonons, the pair distributions and the neutron spectra together, in the learned potential, for S15 (19 atoms in the cell): 34 s on one H100 and 20 CPU cores, both shared with up to five other calculations.
